# Phonons of Pt in DFT: BeCr2Pt2F12

Calculated with VASP (r²SCAN+rVV10) and phonopy.

## The displacements

| Run | Atom | Displacement (Å) | Energy above the undisplaced cell (meV) | Restoring force over displacement (eV/Å²) | Electronic steps |
| --- | --- | --- | --- | --- | --- |
| 1 | Pt 1 | 0.0000 0.0141 0.0141 | 2.36 | 11.790 | 13 |
| 2 | Pt 1 | 0.0000 −0.0141 −0.0141 | 2.35 | 11.850 | 17 |

## The run that the report quotes

```
DAV:  11    -0.137883741266E+04   -0.25389E-03   -0.18916E-03 10844   0.157E-01    0.159E-01
DAV:  12    -0.137883743588E+04   -0.23221E-04   -0.48411E-04 11368   0.101E-01    0.130E-01
DAV:  13    -0.137883737420E+04    0.61682E-04   -0.21238E-04 11580   0.718E-02    0.779E-02
DAV:  14    -0.137883737665E+04   -0.24516E-05   -0.68828E-05 11124   0.357E-02    0.528E-02
DAV:  15    -0.137883737613E+04    0.52650E-06   -0.16896E-05 10696   0.199E-02    0.295E-02
DAV:  16    -0.137883738050E+04   -0.43705E-05   -0.48001E-06  8524   0.776E-03    0.121E-02
DAV:  17    -0.137883738073E+04   -0.23199E-06   -0.23839E-06  5516   0.822E-03
   1 F= -.13788374E+04 E0= -.13787040E+04  d E =-.266855E+00
```

```
  FREE ENERGIE OF THE ION-ELECTRON SYSTEM (eV)
  ---------------------------------------------------
  free  energy   TOTEN  =     -1378.83738073 eV

  energy  without entropy=    -1378.57052568  energy(sigma->0) =    -1378.70395320
 POSITION                                       TOTAL-FORCE (eV/Angst)
 -----------------------------------------------------------------------------------
      1.96433      1.95019      1.95019        -0.000000      0.167581      0.167581
      1.96433      3.92866      3.92866        -0.000000     -0.045272     -0.045272
      1.96433      5.89299      5.89299        -0.000000     -0.048953     -0.048953
      3.92866      1.96433      3.92866        -0.025054      0.004414     -0.022014
      3.92866      3.92866      5.89299        -0.000291     -0.001581     -0.000538
      3.92866      5.89299      7.85732         0.025402     -0.021620      0.004592
      5.89299      1.96433      5.89299        -0.025402      0.004592     -0.021620
      5.89299      3.92866      7.85732         0.025054     -0.022014      0.004414
      5.89299      5.89299      9.82165         0.000291     -0.000538     -0.001581
      3.92866      3.92866      1.96433        -0.025054     -0.022014      0.004414
      3.92866      5.89299      3.92866        -0.000291     -0.000538     -0.001581
      3.92866      7.85732      5.89299         0.025402      0.004592     -0.021620
      5.89299      3.92866      3.92866        -0.000050     -0.001111     -0.001111
      5.89299      5.89299      5.89299         0.001088      0.000100      0.000100
      5.89299      7.85732      7.85732         0.000206      0.001310      0.001310
      7.85732      3.92866      5.89299        -0.000000      0.002805      0.003964
      7.85732      5.89299      7.85732        -0.000000     -0.004496      0.001072
      7.85732      7.85732      9.82165        -0.000000      0.001610     -0.005413
      5.89299      5.89299      1.96433        -0.025402     -0.021620      0.004592
      5.89299      7.85732      3.92866         0.025054      0.004414     -0.022014
      5.89299      9.82165      5.89299         0.000291     -0.001581     -0.000538
      7.85732      5.89299      3.92866        -0.000000      0.003964      0.002805
      7.85732      7.85732      5.89299        -0.000000      0.001072     -0.004496
      7.85732      9.82165      7.85732        -0.000000     -0.005413      0.001610
      9.82165      5.89299      5.89299        -0.001088      0.000100      0.000100
      9.82165      7.85732      7.85732        -0.000206      0.001310      0.001310
      9.82165      9.82165      9.82165         0.000050     -0.001111     -0.001111
 -----------------------------------------------------------------------------------
    total drift:                               -0.000000      0.000141      0.000141
```

## Frequencies at the wave vectors that the supercell holds, in THz

(0.000, −0.333, 0.000): 2.20 2.20 5.00

(−0.333, 0.000, −0.333): 3.11 3.11 5.02

(0.000, 0.333, −0.333): 3.13 4.66 4.79

Further known sources of error: the electrons' incomplete convergence.
